# Adsorption by DFT for S147: Fr5Hg

Its self-consistent runs, the preliminary ones and those for corrections included. Energies and band edges depend on the cutoff and k-points, and different programs and functionals share no zero. A gap that is reported also takes in k-points off these meshes
| Program | Functional | Cutoff (eV) | Cell | Å³/atom | k-points | Energy (eV) | Band edges on its mesh (eV) | Pressure (GPa) | Largest force (eV/Å) |
| --- | --- | --- | --- | --- | --- | --- | --- | --- | --- |
| Our DFT code | r2scan+rvv10 | 500 | Fr20Hg4 | 93.264 | 7 | −349715.26772 |  | −0.002 | 0.0572 |
| Our DFT code | r2scan+rvv10 | 500 | Fr20Hg4 | 92.997 | 14 | −349715.35482 |  | −0.000 | 0.0002 |
| Our DFT code | r2scan+rvv10 | 500 | Fr20Hg4 | 92.997 | 25 | −349715.35293 |  | −0.007 | 0.0077 |
| Our DFT code | r2scan+rvv10 | 500 | Fr20Hg4 | 118.864 | 15 | −349714.78999 |  | −0.009 | 0.0059 |
| Our DFT code | r2scan+rvv10 | 500 | Fr20Hg4H1 | 114.110 | 7 | −349730.50893 |  | −0.010 | 0.0996 |
| Our DFT code | r2scan+rvv10 | 500 | Fr20Hg4 | 118.864 | 7 | −349714.64559 |  | 0.004 | 0.0535 |
| Our DFT code | r2scan+rvv10 | 500 | Fr20Hg4H1 | 114.110 | 7 | −349730.31097 |  | −0.005 | 0.1136 |
| Our DFT code | r2scan+rvv10 | 500 | Fr20Hg4 | 118.864 | 7 | −349714.64569 |  | 0.004 | 0.0534 |
| Our DFT code | r2scan+rvv10 | 500 | Fr20Hg4H1 | 114.110 | 8 | −349730.80017 |  | −0.037 | 0.0872 |
| Our DFT code | r2scan+rvv10 | 500 | Fr20Hg4 | 118.864 | 8 | −349714.86240 |  | −0.005 | 0.0198 |
| Our DFT code | r2scan+rvv10 | 500 | Fr20Hg4H1 | 114.110 | 8 | −349730.57468 |  | −0.013 | 0.0481 |
| Our DFT code | r2scan+rvv10 | 500 | Fr20Hg4 | 118.864 | 8 | −349714.86248 |  | −0.005 | 0.0198 |
| Our DFT code | r2scan+rvv10 | 500 | Fr20Hg4H1 | 114.110 | 7 | −349730.62739 |  | 0.006 | 0.2475 |
| Our DFT code | r2scan+rvv10 | 500 | Fr20Hg4H1 | 114.110 | 8 | −349730.85650 |  | −0.012 | 0.0593 |
| Our DFT code | r2scan+rvv10 | 500 | Fr20Hg4H1 | 114.110 | 21 | −349730.44364 |  | −0.011 | 0.0486 |
| Our DFT code | r2scan+rvv10 | 500 | Fr20Hg4 | 118.864 | 21 | −349714.74833 |  | −0.007 | 0.0031 |
| Our DFT code | r2scan+rvv10 | 500 | Fr20Hg4O1 | 114.110 | 7 | −350283.12272 |  | −0.031 | 0.1615 |
| Our DFT code | r2scan+rvv10 | 500 | Fr20Hg4O1 | 114.110 | 8 | −350283.36168 |  | −0.040 | 0.0529 |
| Our DFT code | r2scan+rvv10 | 500 | H2 | 975.000 | 1 | −31.80139 | −10.7587 0.1264 | 0.000 | 0.0089 |
| Our DFT code | r2scan+rvv10 | 500 | O1H2 | 650.000 | 1 | −599.93122 | −7.5152 −0.2824 | −0.000 | 0.0027 |
